# A shear to the peak of the stress for F2-1: TaVAu2O6

Its self-consistent runs, the preliminary ones and those for corrections included. Energies and band edges depend on the cutoff and k-points, and different programs and functionals share no zero. A gap that is reported also takes in k-points off these meshes
| Program | Functional | Cutoff (eV) | Cell | Å³/atom | k-points | Energy (eV) | Band edges on its mesh (eV) | Pressure (GPa) | Largest force (eV/Å) |
| --- | --- | --- | --- | --- | --- | --- | --- | --- | --- |
| Our DFT code | r2scan+rvv10 | 500 | Au4Ta2V2O12 | 13.297 | 14 | −85184.44879 | 10.5536 11.7103 | −0.010 | 0.0064 |
| Our DFT code | r2scan+rvv10 | 500 | Au4Ta2V2O12 | 13.297 | 44 | −85184.44999 | 10.7393 11.6278 | −0.012 | 0.0070 |
| Our DFT code | r2scan+rvv10 | 500 | Au4Ta2V2O12 | 13.297 | 74 | −85184.44651 | 10.7948 11.6129 | −0.022 | 0.0006 |
| Our DFT code | r2scan+rvv10 | 500 | Au4Ta2V2O12 | 13.430 | 74 | −85184.42892 | 10.5835 11.4623 | −1.268 | 0.0008 |
| Our DFT code | r2scan+rvv10 | 500 | Au4Ta2V2O12 | 13.430 | 74 | −85184.43934 | 10.6338 11.4477 | −0.715 | 0.0016 |
| Our DFT code | r2scan+rvv10 | 500 | Au4Ta2V2O12 | 13.430 | 74 | −85184.41993 | 10.5958 11.3663 | −1.643 | 0.0009 |
| Our DFT code | r2scan+rvv10 | 500 | Au4Ta2V2O12 | 13.297 | 74 | −85184.44171 | 10.7956 11.6133 | −0.016 | 0.0004 |
| Our DFT code | r2scan+rvv10 | 500 | Au4Ta2V2O12 | 13.297 | 74 | −85184.44349 | 10.7942 11.6261 | 0.059 | 0.0006 |
| Our DFT code | r2scan+rvv10 | 500 | Au4Ta2V2O12 | 13.293 | 74 | −85184.44657 | 10.7998 11.6183 | 0.000 | 0.0023 |
| Our DFT code | r2scan+rvv10 | 500 | Au4Ta2V2O12 | 13.280 | 74 | −85184.39271 | 10.7999 11.6262 | −0.092 | 0.0008 |
| Our DFT code | r2scan+rvv10 | 500 | Au4Ta2V2O12 | 13.283 | 74 | −85184.39297 | 10.8006 11.6301 | −0.001 | 0.0002 |
| Our DFT code | r2scan+rvv10 | 500 | Au4Ta2V2O12 | 13.270 | 74 | −85184.21152 | 10.7767 11.6298 | −0.243 | 0.0009 |
| Our DFT code | r2scan+rvv10 | 500 | Au4Ta2V2O12 | 13.254 | 74 | −85184.21193 | 10.8033 11.6619 | 0.001 | 0.0015 |
| Our DFT code | r2scan+rvv10 | 500 | Au4Ta2V2O12 | 13.224 | 74 | −85183.88303 | 10.7884 11.6728 | −0.135 | 0.0056 |
| Our DFT code | r2scan+rvv10 | 500 | Au4Ta2V2O12 | 13.221 | 74 | −85183.88254 | 10.7990 11.6853 | −0.011 | 0.0053 |
| Our DFT code | r2scan+rvv10 | 500 | Au4Ta2V2O12 | 13.187 | 74 | −85183.37859 | 10.7901 11.6780 | 0.000 | 0.0089 |
| Our DFT code | r2scan+rvv10 | 500 | Au4Ta2V2O12 | 13.188 | 74 | −85183.37653 | 10.7895 11.6686 | 0.002 | 0.0093 |
| Our DFT code | r2scan+rvv10 | 500 | Au4Ta2V2O12 | 13.155 | 74 | −85182.67898 | 10.7881 11.5960 | 0.121 | 0.0073 |
| Our DFT code | r2scan+rvv10 | 500 | Au4Ta2V2O12 | 13.163 | 74 | −85182.67212 | 10.7767 11.5507 | 0.006 | 0.0049 |
| Our DFT code | r2scan+rvv10 | 500 | Au4Ta2V2O12 | 13.137 | 74 | −85181.79421 | 10.7194 11.0790 | 0.064 | 0.0069 |
| Our DFT code | r2scan+rvv10 | 500 | Au4Ta2V2O12 | 13.099 | 74 | −85181.77881 | 10.7043 10.7053 | 0.186 | 0.0048 |
| Our DFT code | r2scan+rvv10 | 500 | Au4Ta2V2O12 | 13.099 | 162 | −85181.77866 | 10.6765 10.7341 | 0.188 | 0.0052 |
| Our DFT code | r2scan+rvv10 | 500 | Au4Ta2V2O12 | 13.036 | 162 | −85181.70221 |  | 0.235 | 0.0056 |
| Our DFT code | r2scan+rvv10 | 500 | Au4Ta2V2O12 | 13.121 | 162 | −85181.76656 |  | 0.174 | 0.0055 |
| Our DFT code | r2scan+rvv10 | 500 | Au4Ta2V2O12 | 13.160 | 162 | −85181.76102 |  | 0.077 | 0.0056 |
| Our DFT code | r2scan+rvv10 | 500 | Au4Ta2V2O12 | 13.220 | 162 | −85181.75264 |  | −0.049 | 0.0039 |
| Our DFT code | r2scan+rvv10 | 500 | Au4Ta2V2O12 | 13.212 | 162 | −85181.75499 |  | 0.020 | 0.0051 |
| Our DFT code | r2scan+rvv10 | 500 | Au4Ta2V2O12 | 13.175 | 74 | −85183.04879 | 10.7835 11.6234 | −0.014 | 0.0068 |
| Our DFT code | r2scan+rvv10 | 500 | Au4Ta2V2O12 | 13.150 | 74 | −85182.24997 | 10.7643 11.4302 | 0.039 | 0.0055 |
| Our DFT code | r2scan+rvv10 | 500 | Au4Ta2V2O12 | 13.139 | 74 | −85182.24322 | 10.7722 11.3959 | −0.003 | 0.0043 |
| Our DFT code | r2scan+rvv10 | 500 | Au4Ta2V2O12 | 13.151 | 74 | −85182.46307 | 10.7755 11.4843 | 0.001 | 0.0035 |
| Our DFT code | r2scan+rvv10 | 500 | Au4Ta2V2O12 | 13.127 | 74 | −85182.01525 | 10.7591 11.2495 | −0.020 | 0.0058 |
| Our DFT code | r2scan+rvv10 | 500 | Au4Ta2V2O12 | 13.110 | 74 | −85182.00902 | 10.7716 11.2103 | −0.004 | 0.0105 |
